# A search for the easiest hydrolysis for S492: V2CrGeF20

Its self-consistent runs, the preliminary ones and those for corrections included. Energies and band edges depend on the cutoff and k-points, and different programs and functionals share no zero
| Program | Functional | Cutoff (eV) | Cell | Å³/atom | k-points | Energy (eV) | Pressure (GPa) | Largest force (eV/Å) |
| --- | --- | --- | --- | --- | --- | --- | --- | --- |
| VASP | r2scan+rvv10 (spin) | 500 | Cr1F6 | 12.479 | 14 | −48.51208 |  | 0.2954 |
| VASP | r2scan+rvv10 | 600 | Cr1F6 | 11.982 | 10 | −48.53382 | 0.057 | 0.0140 |
| VASP | r2scan+rvv10 | 600 | Cr1F6 | 11.982 | 43 | −48.53563 | 0.140 | 0.0165 |
| VASP | r2scan+rvv10 (spin) | 500 | Ge2F8 | 12.204 | 14 | −74.95175 |  | 0.1596 |
| VASP | r2scan+rvv10 | 600 | Ge2F8 | 11.537 | 12 | −74.97482 | −0.029 | 0.0023 |
| VASP | r2scan+rvv10 | 600 | Ge2F8 | 11.537 | 42 | −74.97570 | −0.056 | 0.0019 |
| VASP | r2scan+rvv10 (spin) | 500 | V8F40 | 13.393 | 5 | −380.37592 |  | 0.5050 |
| VASP | r2scan+rvv10 | 600 | V8F40 | 12.885 | 4 | −380.45089 | 0.054 | 0.0057 |
| VASP | r2scan+rvv10 | 600 | V8F40 | 12.885 | 15 | −380.45302 | 0.030 | 0.0037 |
| VASP | r2scan+rvv10 (spin) | 500 | Ge1F4 | 15.865 | 8 | −37.29475 |  | 0.1978 |
| VASP | r2scan+rvv10 | 600 | Ge1F4 | 14.601 | 7 | −37.30975 | −0.040 | 0.0003 |
| VASP | r2scan+rvv10 | 600 | Ge1F4 | 14.601 | 20 | −37.30937 | −0.009 | 0.0012 |
| VASP | r2scan+rvv10 | 600 | O1H2 | 650.000 | 1 | −15.06425 | −0.002 | 0.0013 |
| VASP | r2scan+rvv10 | 600 | O1H2 | 650.000 | 1 | −15.06426 | −0.002 | 0.0012 |
| VASP | r2scan+rvv10 | 600 | F1H1 | 975.000 | 1 | −9.02222 | 0.001 | 0.0004 |
| VASP | r2scan+rvv10 (spin) | 500 | Cr2F6 | 11.575 | 13 | −74.85068 |  | 0.0177 |
| VASP | r2scan+rvv10 (spin) | 600 | Cr2F6 | 11.191 | 10 | −74.88554 | 0.050 | 0.0009 |
| VASP | r2scan+rvv10 | 500 | Cr2F6 | 11.191 | 13 | −69.35694 |  | 0.3513 |
| VASP | r2scan+rvv10 (spin) | 500 | Cr2F6 | 11.191 | 13 | −74.86219 |  | 0.0125 |
| VASP | r2scan+rvv10 (spin) | 500 | Cr2F6 | 11.191 | 13 | −74.87863 |  | 0.0300 |
| VASP | r2scan+rvv10 (spin) | 500 | Cr4F12 | 11.191 | 16 | −149.72378 |  | 0.0513 |
| VASP | r2scan+rvv10 (spin) | 500 | Cr4F12 | 11.191 | 8 | −149.74248 |  | 0.0511 |
| VASP | r2scan+rvv10 (spin) | 600 | Cr2F6 | 11.191 | 32 | −74.90257 | −0.342 | 0.0466 |
| VASP | r2scan+rvv10 (spin) | 500 | Cr4F16 | 11.789 | 8 | −165.49790 |  | 0.3775 |
| VASP | r2scan+rvv10 (spin) | 600 | Cr4F16 | 11.445 | 8 | −165.59342 | −0.071 | 0.0225 |
| VASP | r2scan+rvv10 (spin) | 600 | Cr4F16 | 11.445 | 35 | −165.59515 | −0.015 | 0.0277 |
| VASP | r2scan+rvv10 | 500 | Cr4F16 | 11.445 | 12 | −159.41120 |  | 0.5781 |
| VASP | r2scan+rvv10 (spin) | 500 | Cr4F16 | 11.445 | 12 | −165.53673 |  | 0.0747 |
| VASP | r2scan+rvv10 (spin) | 500 | Cr4F16 | 11.445 | 12 | −165.50064 |  | 0.0615 |
| VASP | r2scan+rvv10 (spin) | 500 | Cr4F16 | 11.445 | 12 | −165.52713 |  | 0.0540 |
| VASP | r2scan+rvv10 (spin) | 500 | Cr4F16 | 11.445 | 12 | −165.51660 |  | 0.0935 |
| VASP | r2scan+rvv10 (spin) | 600 | Cr4F16 | 11.445 | 24 | −165.59517 | −0.008 | 0.0274 |
